# Thermal expansion and heat capacity: KAsPo3, polymorph S227

The nominal charges in KAsPo3 are K +1, As +5 and Po -2.

Thermal expansion and heat capacity of polymorph S227, from harmonic phonons in PET-MAD
| T (K) | Heat capacity at a fixed cell (J/(K mol of atoms)) | Vibrational entropy (J/(K mol of atoms)) |
| --- | --- | --- |
| 50 | 16.87 | 16.29 |
| 100 | 21.86 | 29.89 |
| 150 | 23.37 | 39.09 |
| 200 | 23.99 | 45.91 |
| 250 | 24.29 | 51.30 |
| 300 | 24.46 | 55.74 |
| 350 | 24.56 | 59.52 |
| 400 | 24.63 | 62.81 |
| 450 | 24.67 | 65.71 |
| 500 | 24.71 | 68.31 |
| 600 | 24.75 | 72.82 |
| 700 | 24.78 | 76.64 |
| 800 | 24.80 | 79.95 |
| 900 | 24.81 | 82.87 |
| 1000 | 24.82 | 85.48 |

Limits and warnings
Polymorph S227's thermal expansion couldn't be calculated. To first order, warming to 300 K would strain it by 0.6% in the mean and 7.8% along one direction, and that theory is used only up to 1.7% and 3%. On the 12×10×8 mesh that gives the expansion, which can miss softer modes between its points, its lowest interpolated branch reaches 0.45i THz, and so soft a branch can make the strains from warming far too large.
For these phonons DFT's structure of S227 was relaxed afresh in PET-MAD, which changed it by 4.4% in volume and up to 1.21 Å in an atom's place. The phonons are those of the result, which can differ from the search's structure too.
With the force constants interpolated between the supercell's own wave vectors, S227 has imaginary modes down to 0.47i THz, which are left out of any sum that meets them. At q = (0, 0, −1/2) in the conventional cell's reciprocal axes, interpolation gives 0.47i THz, and a supercell that holds that wave vector gives 0.22 THz. So that mode is an artefact of the interpolation. False softness tends to overstate the atoms' thermal motion, and makes other values that hang on the lowest modes less sure.
In S227 41% of the rms force at 300 K isn't harmonic, so its values at that temperature and above are rough.
No separate long-range electric term is added to the phonons, so the splitting of longitudinal from transverse optical modes is missing at Γ and rough near it.
Values above room temperature assume that the phase survives.

Potential
The potential here is PET-MAD (pet-mad-s v1.6.0), an open one that learned r²SCAN and covers these elements. It has no spin–orbit coupling, and no bar covers that. Po is given a mass of 208.98, and the heat and damage of radioactive decay are left out.

Wall time and hardware
The relaxation and the phonons at rest, under strain and at each volume, with their tests, in PET-MAD, for S227 (20 atoms in the cell): 452 s on 60 CPU cores, of which the potential used 32.
